# Thermal conductivity of the lattice: Co12PbO19, polymorph S7

The nominal charges in Co12PbO19 are Co +3, Pb +2 and O -2.

Thermal conductivity of the lattice of polymorph S7, from three-phonon and isotope scattering in the learned potential (phono3py, relaxation times, with the terms between branches)
| T (K) | Mean over directions (W/(m K)) | Share from coherence between branches |
| --- | --- | --- |
| 100 | 10.9 | 1% |
| 200 | 5.28 | 8% |
| 300 | 3.68 | 17% |
| 600 | 2.31 | 37% |
| 900 | 1.89 | 49% |

At 300 K, in W/(m K)
| Mean | Error bar | Along a | Along b | Along c | Mean with 30 nm grains |
| --- | --- | --- | --- | --- | --- |
| 3.7 | ±1.2 | 3.87 | 3.83 | 3.34 | 2.41 |

Sources of the error bar of S7, added in quadrature
| Source | Arithmetic | Change (W/(m K)) |
| --- | --- | --- |
| Mesh, carried on to an endless one | (3.681 − 3.020)/(∛(90/24) − 1) | 1.194 |
| Range of the constants | 2.981 − 3.020 | −0.039 |

Diffusivity κ/C and effusivity √(κC) of S7, from the mean conductivity and the harmonic heat capacity
| T (K) | κ (W/(m K)) | C (MJ/(m³ K)) | Diffusivity (mm²/s) | Effusivity (W √s/(m² K)) |
| --- | --- | --- | --- | --- |
| 100 | 10.9 | 0.885 | 12.3 | 3100 |
| 300 | 3.68 | 3.08 | 1.20 | 3370 |
| 600 | 2.31 | 4.00 | 0.578 | 3040 |

The modes of S7 at 300 K, with medians weighted by the heat carried as particles
| Median frequency (THz) | Speed (km/s) | Lifetime (ps) | Mean free path (nm) |
| --- | --- | --- | --- |
| 3.1 | 2.81 | 5.1 | 15 |

Anharmonicity of S7
| T (K) | Width ÷ frequency, capped at 100%, mean by heat capacity | Heat capacity in overdamped modes | Anharmonic share of the rms force |
| --- | --- | --- | --- |
| 100 | 0.6% | 0.0% | 17% |
| 300 | 1.4% | 0.0% | 20% |
| 600 | 2.5% | 0.0% | 28% |

Limits and warnings
The bar is the mean's alone, and covers the mesh and the range of the third-order constants, but those constants weren't tested against DFT for S7. It doesn't cover the harmonic supercell's size, four-phonon scattering, the shift of frequencies with temperature or defects, which may matter more.
Along the cell's longest repeat S7 conducts 3.34 W/(m K) at 300 K on the main mesh, and 0.801 on the coarser one. The main mesh is fine along that line and coarse across it, which can overstate the sound waves that run that way. So that value and the anisotropy aren't converged.
In S7 a coarser mesh changes the value at 300 K by −18%, so it isn't converged to better than that.
This is the lattice's part alone. If it is a metal, as in the DFT that relaxed it, the electrons carry heat too and scatter the phonons, and both are left out.
The potential has no spins, so magnetic order, its heat capacity and its coupling to the lattice are left out.
For Pb in S7 51% of the rms force isn't harmonic at 600 K, so that element's motion is rough from there.
No separate long-range electric term is added to the phonons, so the splitting of longitudinal from transverse optical modes is missing at Γ and rough near it.
The values are for a perfect crystal, and assume that the phase survives at each temperature.

Wall time and hardware
The test of anharmonicity, the third-order constants and phono3py's three runs, in the learned potential, for S7 (64 atoms in the cell): 3,060 s on one H100 and 20 CPU cores, both shared with up to five other calculations.
